# Excerpts of the magnetic runs: Ho2Re3H18 (part 2 of 4)

These runs are our DFT code's, and start from VASP's structure. Unless another functional is named they are based on r²SCAN, with a Hubbard U where the polymorph has one.

The nominal charges in Ho2Re3H18 are Ho +3, Re +4 and H -1.

Our DFT code, high-frequency dielectric tensor by linear response in HSE06, polymorph S3, and the hybrid's share of exact exchange
  6.945   -0.280   -0.178
 -0.280    6.945   -0.112
 -0.177   -0.112    6.644
3 / trace = 3 / 20.534 = 0.146
Our DFT code warned that the k-mesh looks too coarse for this response.

On the structure relaxed in r2SCAN+EpsX+D4, polymorph S3 (46 atoms, P1, 7.457 Å³ an atom). The gaps are between the points of a coarse k-mesh, and so are upper limits
method and order                E (eV)         gap (eV)  net moment (μB)  moments (μB)
r2SCAN+EpsX+D4, lowest order    -111176.81179  2.241     0.0              Ho +3.96,-3.96,+3.97,-3.97 Re -0.00,-0.00,-0.00,+0.00,+0.00,-0.00
r2SCAN+EpsX+D4, parallel spins  -111176.81155  2.228     16.0             Ho +3.96,+3.97,+3.97,+3.97 Re -0.00,-0.01,-0.00,-0.01,-0.00,-0.00
HSE06+D4, lowest order          -111082.76474  2.086     0.0              Ho +3.96,-3.96,+3.96,-3.96 Re -0.00,-0.00,-0.00,+0.00,+0.00,-0.00

The lowest order's own cell after that relaxation, and its moments over 0.3 μB, polymorph S3
a =   4.6978  -0.0060   0.0118  (Å; length 4.698)
b =   2.3183   8.2395   0.0015  (Å; length 8.559)
c =   0.3901   2.5954   8.8584  (Å; length 9.239)
element  fractional position   moment (μB)
Ho       0.7419 0.7791 0.9669  +3.96
Ho       0.3785 0.4492 0.7938  -3.96
Ho       0.7388 0.7795 0.4850  +3.97
Ho       0.4033 0.4329 0.3181  -3.97

Starting structure, polymorph S2, as r²SCAN+rVV10 relaxed it
atoms  volume (Å³ an atom)
46     7.776

Our DFT code, linear response in r²SCAN+U, polymorph S2, in a first state, with U in = Ho 4.0 eV, Re 4.0 eV, cell repeated 2×1×1
Crystal: 92 atoms, lattice volume = 715.383 Å³
Ho (atom 36 and its equivalents): n₀ = 10.0023, χ₀ = -0.0233 eV⁻¹, χ = -0.0231 eV⁻¹, U = 0.275 eV
Ho (atom 37 and its equivalents): n₀ = 9.9960, χ₀ = -0.0178 eV⁻¹, χ = -0.0178 eV⁻¹, U = -0.008 eV
Ho (atom 38 and its equivalents): n₀ = 10.0017, χ₀ = -0.0201 eV⁻¹, χ = -0.0200 eV⁻¹, U = 0.089 eV
Ho (atom 39 and its equivalents): n₀ = 9.9973, χ₀ = -0.0198 eV⁻¹, χ = -0.0197 eV⁻¹, U = 0.111 eV
Re (atom 40 and its equivalents): n₀ = 6.1735, χ₀ = -0.5007 eV⁻¹, χ = -0.1942 eV⁻¹, U = 3.154 eV
Re (atom 41 and its equivalents): n₀ = 6.2779, χ₀ = -0.4707 eV⁻¹, χ = -0.1827 eV⁻¹, U = 3.354 eV
Re (atom 42 and its equivalents): n₀ = 6.2679, χ₀ = -0.4668 eV⁻¹, χ = -0.1843 eV⁻¹, U = 3.293 eV
Re (atom 43 and its equivalents): n₀ = 6.2892, χ₀ = -0.4702 eV⁻¹, χ = -0.1838 eV⁻¹, U = 3.323 eV
(the other sites' lines are left out, though they count in each element's mean)

Mean energy of the shell's filled levels (eV), polymorph S2, and the U at which r²SCAN+U meets HSE06: U in + (HSE06 − at U in) / (at U in + 1 − at U in)
element  measured from                      HSE06   at U in  at U in + 1  U (eV)
Ho       the mean of the filled H s levels  -1.941  -2.343   -2.912       3.29

Our DFT code, linear response in r²SCAN+U, polymorph S2, in the lowest state of the search below, with U in = Ho 3.29 eV, Re 3.29 eV, cell repeated 2×1×1
Crystal: 92 atoms, lattice volume = 715.383 Å³
Ho (atom 36 and its equivalents): n₀ = 10.0116, χ₀ = -0.0319 eV⁻¹, χ = -0.0307 eV⁻¹, U = 1.084 eV
Ho (atom 37 and its equivalents): n₀ = 10.0045, χ₀ = -0.0239 eV⁻¹, χ = -0.0238 eV⁻¹, U = 0.194 eV
Ho (atom 38 and its equivalents): n₀ = 10.0057, χ₀ = -0.0235 eV⁻¹, χ = -0.0234 eV⁻¹, U = 0.236 eV
Ho (atom 39 and its equivalents): n₀ = 10.0080, χ₀ = -0.0263 eV⁻¹, χ = -0.0260 eV⁻¹, U = 0.457 eV
Re (atom 40 and its equivalents): n₀ = 6.1627, χ₀ = -0.5165 eV⁻¹, χ = -0.1962 eV⁻¹, U = 3.161 eV
Re (atom 41 and its equivalents): n₀ = 6.2716, χ₀ = -0.4914 eV⁻¹, χ = -0.1852 eV⁻¹, U = 3.367 eV
Re (atom 42 and its equivalents): n₀ = 6.2597, χ₀ = -0.4913 eV⁻¹, χ = -0.1875 eV⁻¹, U = 3.306 eV
Re (atom 43 and its equivalents): n₀ = 6.2793, χ₀ = -0.4952 eV⁻¹, χ = -0.1871 eV⁻¹, U = 3.334 eV
(the other sites' lines are left out, though they count in each element's mean)

Mean energy of the shell's filled levels (eV), polymorph S2, and the U at which r²SCAN+U meets HSE06: U in + (HSE06 − at U in) / (at U in + 1 − at U in)
element  measured from                      HSE06   at U in  at U in + 1  U (eV)
Ho       the mean of the filled H s levels  -1.941  -1.885   -2.466       3.39



Occupation-matrix control in r²SCAN+U, polymorph S2, Ho with 10 electrons: 48 of 48 starts converged, and the lowest 18 end within 1 meV an ion of each other.
  
above lowest (eV an ion)  gap (eV)  moments (μB)
0.0000                    1.63      Ho |m| 3.95 to 3.96 Re |m| 0.00 to 0.01

Occupation-matrix control in r²SCAN+U, polymorph S2, Re with 2 electrons on three of the cell's six Re ions, over which the whole cell's energy is shared, while the others start as they last ended: 12 of 12 starts converged, and the lowest 12 end within 1 meV an ion of each other
above lowest (eV an ion)  gap (eV)  moments (μB)
0.0000                    1.63      Ho |m| 3.95 to 3.96 Re |m| 0.00 to 0.01

Occupation-matrix control in r²SCAN+U, polymorph S2, Re with 4 electrons on three of the cell's six Re ions, over which the whole cell's energy is shared, while the others start as they last ended: 9 of 9 starts converged, and the lowest 9 end within 1 meV an ion of each other
above lowest (eV an ion)  gap (eV)  moments (μB)
0.0000                    1.62      Ho |m| 3.95 to 3.96 Re |m| 0.00 to 0.01

The routes to the ground state at that U, polymorph S2. Each is named for its start, which the run is free to leave. The fillings tried have the nominal charge's count of electrons, or one within an electron of it. Where none of them beat the state that the search began with, an element's lowest filling is that state's
route                          E (eV)         gap (eV)  moments (μB)
lowest of all                  -111174.11229  1.628     Ho +3.95,+3.96,+3.96,+3.96 Re -0.00,-0.01,-0.01,-0.01,-0.00,-0.00
each element's lowest filling  -111174.11229  1.628     Ho +3.95,+3.96,+3.96,+3.96 Re -0.00,-0.01,-0.01,-0.01,-0.00,-0.00
Our code's search              -111174.11102  1.636     Ho -3.95,-3.96,-3.96,+3.96 Re +0.00,+0.01,+0.00,+0.00,-0.00,-0.00
U-ramping                      not converged            none

Unlike fillings after relaxation of the cell and atoms in r²SCAN+U+D4, polymorph S2. The spin orders are calculated on filling 2
state      atoms  volume (Å³ an atom)  space group  E (eV)         gap (eV)  moments (μB)
filling 1  46     7.897                P1           -111176.92313  1.714     Ho +3.96,+3.96,+3.97,+3.96 Re -0.00,-0.01,-0.01,-0.01,-0.00,-0.00
filling 2  46     7.898                P1           -111176.92345  1.718     Ho +3.96,+3.96,+3.97,+3.96 Re -0.00,-0.01,-0.01,-0.01,-0.00,-0.00
filling 3  46     7.897                P1           -111174.37116  0.567     Ho +3.96,+0.02,+3.96,+3.96 Re -0.00,-0.01,-0.01,-0.01,+0.00,-0.00

The same in HSE06+D4, polymorph S2
state      E (eV)         gap (eV)  moments (μB)
filling 2  -111082.53261  1.877     Ho +3.95,+3.96,+3.96,+3.96 Re -0.00,-0.00,-0.00,-0.00,-0.00,-0.00
filling 3  -111079.9704   1.499     Ho +3.95,+0.01,+3.96,+3.96 Re -0.00,-0.00,-0.00,-0.00,+0.00,-0.00

The primitive cell to which the supercells and wavevectors below refer, and its spins, polymorph S2
a =   6.1558   0.0276  -0.0270  (Å; length 6.156)
b =   1.8848   6.0496  -0.0117  (Å; length 6.336)
c =   1.7855   1.4017   9.7604  (Å; length 10.021)
element  fractional position   moment (μB)
Ho       0.1342 0.1693 0.2265  +3.96
Ho       0.7610 0.8803 0.0019  +3.96
Ho       0.6188 0.8879 0.4966  +3.97
Ho       0.1349 0.4042 0.6653  +3.96

Collinear spin orders in r²SCAN+U, polymorph S2: the lowest 14 of 33, each against parallel spins in its own supercell (rows of the matrix on the primitive cell)
supercell    spins     above parallel (meV a primitive cell)  gap (eV)
110/020/001  uuuudddd  0.006                                  1.73
100/010/002  uuuuuuud  0.036                                  1.75
200/010/001  udduduud  0.061                                  1.74
100/010/001  uuud      0.068                                  1.73
100/010/002  ududdudu  0.107                                  1.75
101/011/002  uuuudddd  0.159                                  1.73
200/010/001  udddduuu  0.159                                  1.74
100/020/001  udduduud  0.203                                  1.73
100/011/002  uudddduu  0.211                                  1.75
100/010/001  uudu      0.216                                  1.72
101/011/002  uduududd  0.264                                  1.73
100/011/002  uuuddddu  0.366                                  1.75
200/010/001  uudddduu  0.381                                  1.74
100/011/002  uduududd  0.388                                  1.75

The order that is called the lowest from here on, polymorph S2
uuuu in 100/010/001


Our DFT code, HSE06, polymorph S2, the lowest order, run in supercell 100/010/002
Crystal: 92 atoms, lattice volume = 726.579 Å³
Magnetization: 32.0000 μB (226.0000 up, 194.0000 down)
Absolute magnetization: 32.5386 μB (∫|ρ↑−ρ↓|, with the PAW one-centre terms)
E sigma→0 (E₀):  -222152.579553 eV

Our DFT code, HSE06, polymorph S2, a rival (uuuuuuud in 100/010/002), run in supercell 100/010/002
Crystal: 92 atoms, lattice volume = 726.579 Å³
Magnetization: 24.0000 μB (222.0000 up, 198.0000 down)
Absolute magnetization: 32.5233 μB (∫|ρ↑−ρ↓|, with the PAW one-centre terms)
E sigma→0 (E₀):  -222152.579547 eV

That rival above the lowest order, polymorph S2. It is the closest among the orders that fit one supercell with the lowest, kept their moments before the hybrid and differ from it in the fitted pairs' alignments. The hybrid's difference is rounded to a hundredth of a meV
functional  meV a primitive cell
r²SCAN+U    0.036
HSE06       0.000
other orders that lie below that rival in r²SCAN+U and weren't run in HSE06: 1, the nearest within 0.006 meV of the lowest

Classical Monte Carlo on the fitted couplings, without anisotropy, polymorph S2. Those that aren't determined keep the damped fit's own values. The order parameter m is the root of the spins' share in their strongest wavevector, and the other columns are the largest cell's. χ is from the net moment's mean square with nothing subtracted, so in a cell with a net moment it grows with the cell
T (K)  m, 576 spins  m, 1024 spins  m, 4608 spins  C (k_B a spin)  χ (μB/T a spin)  net moment / saturation  wavevector
0.16   0.681         0.676          0.675          1.03            4.36e+04         0.656                    0 0 0
0.212  0.663         0.656          0.655          1.28            3.11e+04         0.639                    0 0 0
0.281  0.640         0.629          0.620          1.07            2.11e+04         0.606                    0 0 0
0.374  0.569         0.556          0.542          1.03            1.2e+04          0.526                    0 0 0
0.496  0.412         0.399          0.361          1.48            3.94e+03         0.346                    0 0 0
0.658  0.214         0.177          0.097          0.73            89.4             0.056                    0.083 0 0
0.873  0.182         0.143          0.076          0.63            21.4             0.031                    0.083 0 0
1.16   0.171         0.131          0.068          0.36            9.33             0.024                    0.083 0 0

Peaks in that Monte Carlo, polymorph S2
spins  peak of m's variance (K)  maximum of smoothed C (K)  its height (k_B a spin)
576    0.54                      0.212                      1.31
1024   0.53                      0.244                      1.48
4608   0.53                      0.244                      1.59
peak of m's variance for 8 sets of couplings drawn from the fit's errors, each cooled through half as many temperatures, 576 spins (K): 0.53, 0.58, 0.47, 0.6, 0.42, 0.49, 0.41, 0.49
their standard deviation (K): 0.07
m at the lowest temperature (0.0362 K), from the smallest cell to the largest: 0.724, 0.724, 0.723
the largest cell's strongest wavevector at the 38 temperatures below the peak: 0 0 0 at 38
its highest m there: 0.723

The lowest order after its own relaxation in r²SCAN+U+D4, polymorph S2
state         atoms  volume (Å³ an atom)  space group  E (eV)         gap (eV)  moments (μB)
lowest order  46     7.898                P1           -111176.92345  1.718     Ho +3.96,+3.96,+3.97,+3.96 Re -0.00,-0.01,-0.01,-0.01,-0.00,-0.00



Our DFT code, the lowest of the runs with spin–orbit coupling, polymorph S2. Fully relativistic potentials give this energy a zero of its own.
  R²SCAN+U gives a shell that isn't half full too little orbital moment, in an f shell by several times, so its orbital and total
  moments here are unreliable
Magnetization: |M| = 15.7986 μB,  M = (+10.5165, +9.1779, +7.4002) μB
E sigma→0 (E₀):  -110942.772032 eV
--- Hubbard shell moments (per corrected site; Tr N in electrons; μ in μ_B) ---
  shell 0 (Ho): Tr N=10.0077  μ_S=(+2.5869, +2.2569, +1.8205)  μ_L=(+0.7100, +0.6181, +0.4994)  μ=(+3.2969, +2.8750, +2.3199)
  shell 1 (Ho): Tr N=10.0032  μ_S=(+2.5895, +2.2595, +1.8224)  μ_L=(+0.7062, +0.6208, +0.4976)  μ=(+3.2957, +2.8803, +2.3200)
  shell 2 (Ho): Tr N=10.0061  μ_S=(+2.5888, +2.2587, +1.8219)  μ_L=(+0.7106, +0.6202, +0.5006)  μ=(+3.2994, +2.8789, +2.3225)
  shell 3 (Ho): Tr N=10.0076  μ_S=(+2.5879, +2.2576, +1.8209)  μ_L=(+0.7120, +0.6180, +0.4960)  μ=(+3.2999, +2.8756, +2.3170)
  shell 4 (Re): Tr N=6.1492  μ_S=(-0.0063, -0.0057, -0.0050)  μ_L=(-0.0008, -0.0011, -0.0014)  μ=(-0.0071, -0.0067, -0.0065)
  (the other shells' lines are left out)

Our DFT code, high-frequency dielectric tensor by linear response in HSE06, polymorph S2, and the hybrid's share of exact exchange
  6.110   -0.101    0.155
 -0.100    6.230    0.211
  0.155    0.210    6.935
3 / trace = 3 / 19.275 = 0.156
Our DFT code warned that the k-mesh looks too coarse for this response.

On the structure relaxed in r2SCAN+EpsX+D4, polymorph S2 (46 atoms, P1, 7.778 Å³ an atom). The gaps are between the points of a coarse k-mesh, and so are upper limits
method and order              E (eV)         gap (eV)  net moment (μB)  moments (μB)
r2SCAN+EpsX+D4, lowest order  -111175.41199  2.152     16.0             Ho +3.96,+3.97,+3.97,+3.96 Re -0.00,-0.01,-0.01,-0.01,-0.00,-0.00
HSE06+D4, lowest order        -111082.6845   1.84      16.0             Ho +3.95,+3.96,+3.96,+3.96 Re -0.00,-0.00,-0.00,-0.00,-0.00,-0.00

The lowest order's own cell after that relaxation, and its moments over 0.3 μB, polymorph S2
a =   6.1512   0.0097  -0.0072  (Å; length 6.151)
b =   1.8659   6.0060  -0.0156  (Å; length 6.289)
c =   1.8112   1.3715   9.6838  (Å; length 9.947)
element  fractional position   moment (μB)
Ho       0.1373 0.1836 0.2216  +3.96
Ho       0.7734 0.8795 0.9972  +3.97
Ho       0.6174 0.8893 0.4988  +3.97
Ho       0.1302 0.4071 0.6645  +3.96

Starting structure, polymorph S24, as r²SCAN+rVV10 relaxed it
atoms  volume (Å³ an atom)
46     7.309

Our DFT code, linear response in r²SCAN+U, polymorph S24, in a first state, with U in = Ho 4.0 eV, Re 4.0 eV, cell repeated 2×1×1
Crystal: 92 atoms, lattice volume = 672.403 Å³
Ho (atom 36 and its equivalents): n₀ = 10.0077, χ₀ = -0.0285 eV⁻¹, χ = -0.0274 eV⁻¹, U = 1.292 eV
Ho (atom 37 and its equivalents): n₀ = 10.0092, χ₀ = -0.0306 eV⁻¹, χ = -0.0293 eV⁻¹, U = 1.331 eV
Ho (atom 38 and its equivalents): n₀ = 10.0079, χ₀ = -0.0303 eV⁻¹, χ = -0.0290 eV⁻¹, U = 1.424 eV
Ho (atom 39 and its equivalents): n₀ = 10.0098, χ₀ = -0.0339 eV⁻¹, χ = -0.0322 eV⁻¹, U = 1.528 eV
Re (atom 40 and its equivalents): n₀ = 6.2848, χ₀ = -0.5158 eV⁻¹, χ = -0.1860 eV⁻¹, U = 3.426 eV
Re (atom 41 and its equivalents): n₀ = 6.2770, χ₀ = -0.4751 eV⁻¹, χ = -0.1816 eV⁻¹, U = 3.391 eV
Re (atom 42 and its equivalents): n₀ = 6.2636, χ₀ = -0.5120 eV⁻¹, χ = -0.1887 eV⁻¹, U = 3.330 eV
Re (atom 43 and its equivalents): n₀ = 6.2795, χ₀ = -0.4803 eV⁻¹, χ = -0.1853 eV⁻¹, U = 3.305 eV
(the other sites' lines are left out, though they count in each element's mean)

Mean energy of the shell's filled levels (eV), polymorph S24, and the U at which r²SCAN+U meets HSE06: U in + (HSE06 − at U in) / (at U in + 1 − at U in)
element  measured from                      HSE06   at U in  at U in + 1  U (eV)
Ho       the mean of the filled H s levels  -1.612  -2.043   -2.633       3.27

Our DFT code, linear response in r²SCAN+U, polymorph S24, in the lowest state of an earlier search, with U in = Ho 3.27 eV, Re 3.39 eV, cell repeated 2×1×1
Crystal: 92 atoms, lattice volume = 672.403 Å³
Ho (atom 36 and its equivalents): n₀ = 10.0187, χ₀ = -0.0440 eV⁻¹, χ = -0.0400 eV⁻¹, U = 2.196 eV
Ho (atom 37 and its equivalents): n₀ = 10.0220, χ₀ = -0.0499 eV⁻¹, χ = -0.0447 eV⁻¹, U = 2.263 eV
Ho (atom 38 and its equivalents): n₀ = 10.0199, χ₀ = -0.0500 eV⁻¹, χ = -0.0444 eV⁻¹, U = 2.467 eV
Ho (atom 39 and its equivalents): n₀ = 10.0243, χ₀ = -0.0581 eV⁻¹, χ = -0.0504 eV⁻¹, U = 2.569 eV
Re (atom 40 and its equivalents): n₀ = 6.2765, χ₀ = -0.5288 eV⁻¹, χ = -0.1874 eV⁻¹, U = 3.433 eV
Re (atom 41 and its equivalents): n₀ = 6.2674, χ₀ = -0.4854 eV⁻¹, χ = -0.1829 eV⁻¹, U = 3.395 eV
Re (atom 42 and its equivalents): n₀ = 6.2514, χ₀ = -0.5224 eV⁻¹, χ = -0.1901 eV⁻¹, U = 3.331 eV
Re (atom 43 and its equivalents): n₀ = 6.2712, χ₀ = -0.4902 eV⁻¹, χ = -0.1867 eV⁻¹, U = 3.309 eV
(the other sites' lines are left out, though they count in each element's mean)

Our DFT code, linear response in r²SCAN+U, polymorph S24, in the lowest state of an earlier search, with U in = Ho 2.37 eV, Re 3.4 eV, cell repeated 2×1×1
Crystal: 92 atoms, lattice volume = 672.403 Å³
Ho (atom 36 and its equivalents): n₀ = 10.0390, χ₀ = -0.0943 eV⁻¹, χ = -0.0677 eV⁻¹, U = 4.117 eV
Ho (atom 37 and its equivalents): n₀ = 10.0464, χ₀ = -0.1025 eV⁻¹, χ = -0.0757 eV⁻¹, U = 3.376 eV
Ho (atom 38 and its equivalents): n₀ = 10.0447, χ₀ = -0.1649 eV⁻¹, χ = -0.0879 eV⁻¹, U = 5.275 eV
Ho (atom 39 and its equivalents): n₀ = 10.0521, χ₀ = -0.1303 eV⁻¹, χ = -0.0874 eV⁻¹, U = 3.681 eV
Re (atom 40 and its equivalents): n₀ = 6.2729, χ₀ = -0.5304 eV⁻¹, χ = -0.1879 eV⁻¹, U = 3.426 eV
Re (atom 41 and its equivalents): n₀ = 6.2659, χ₀ = -0.4881 eV⁻¹, χ = -0.1833 eV⁻¹, U = 3.396 eV
Re (atom 42 and its equivalents): n₀ = 6.2499, χ₀ = -0.5253 eV⁻¹, χ = -0.1904 eV⁻¹, U = 3.333 eV
Re (atom 43 and its equivalents): n₀ = 6.2695, χ₀ = -0.4929 eV⁻¹, χ = -0.1871 eV⁻¹, U = 3.309 eV
(the other sites' lines are left out, though they count in each element's mean)

Our DFT code, linear response in r²SCAN+U, polymorph S24, in the lowest state of the search below, with U in = Ho 4.11 eV, Re 3.4 eV, cell repeated 2×1×1
Crystal: 92 atoms, lattice volume = 672.403 Å³
Ho (atom 36 and its equivalents): n₀ = 10.0071, χ₀ = -0.0279 eV⁻¹, χ = -0.0270 eV⁻¹, U = 1.246 eV
Ho (atom 37 and its equivalents): n₀ = 10.0086, χ₀ = -0.0300 eV⁻¹, χ = -0.0289 eV⁻¹, U = 1.267 eV
Ho (atom 38 and its equivalents): n₀ = 10.0073, χ₀ = -0.0297 eV⁻¹, χ = -0.0285 eV⁻¹, U = 1.372 eV
Ho (atom 39 and its equivalents): n₀ = 10.0092, χ₀ = -0.0330 eV⁻¹, χ = -0.0314 eV⁻¹, U = 1.464 eV
Re (atom 40 and its equivalents): n₀ = 6.2784, χ₀ = -0.5281 eV⁻¹, χ = -0.1872 eV⁻¹, U = 3.436 eV
Re (atom 41 and its equivalents): n₀ = 6.2687, χ₀ = -0.4839 eV⁻¹, χ = -0.1827 eV⁻¹, U = 3.396 eV
Re (atom 42 and its equivalents): n₀ = 6.2527, χ₀ = -0.5209 eV⁻¹, χ = -0.1899 eV⁻¹, U = 3.331 eV
Re (atom 43 and its equivalents): n₀ = 6.2724, χ₀ = -0.4889 eV⁻¹, χ = -0.1864 eV⁻¹, U = 3.311 eV
(the other sites' lines are left out, though they count in each element's mean)

Mean energy of the shell's filled levels (eV), polymorph S24, and the U at which r²SCAN+U meets HSE06: U in + (HSE06 − at U in) / (at U in + 1 − at U in)
element  measured from                      HSE06   at U in  at U in + 1  U (eV)
Ho       the mean of the filled H s levels  -1.612  -2.073   -2.662       3.33

U by element, polymorph S24. The U used comes from the state before the last search, as the mean over that element's sites, and the last column is how far it moves when recalculated in that search's lowest state
element  U used (eV)  from             change (eV)
Ho       4.11         linear response  -0.78
Re       3.4          linear response  0.0
Ho's change is to a value matched to HSE06, as the linear response in that state was unusable, so it mixes two definitions of U

Occupation-matrix control in r²SCAN+U, polymorph S24, Ho with 10 electrons: 48 of 48 starts converged, and the lowest 19 end within 1 meV an ion of each other.
  
above lowest (eV an ion)  gap (eV)  moments (μB)
0.0000                    0.34      Ho |m| 3.96 to 3.97 Re |m| 0.00 to 0.01

Occupation-matrix control in r²SCAN+U, polymorph S24, Re with 3 electrons on two of the cell's six Re ions, over which the whole cell's energy is shared, while the others start as they last ended: 12 of 12 starts converged, and the lowest 12 end within 1 meV an ion of each other
above lowest (eV an ion)  gap (eV)  moments (μB)
0.0000                    0.34      Ho |m| 3.96 to 3.97 Re |m| 0.00 to 0.01

Occupation-matrix control in r²SCAN+U, polymorph S24, Re with 4 electrons on two of the cell's six Re ions, over which the whole cell's energy is shared, while the others start as they last ended: 9 of 9 starts converged, and the lowest 9 end within 1 meV an ion of each other
above lowest (eV an ion)  gap (eV)  moments (μB)
0.0000                    0.34      Ho |m| 3.96 to 3.97 Re |m| 0.00 to 0.01

Occupation-matrix control in r²SCAN+U, polymorph S24, Re with 2 electrons on two of the cell's six Re ions, over which the whole cell's energy is shared, while the others start as they last ended: 12 of 12 starts converged, and the lowest 12 end within 1 meV an ion of each other
above lowest (eV an ion)  gap (eV)  moments (μB)
0.0000                    0.34      Ho |m| 3.96 to 3.97 Re |m| 0.00 to 0.01

U-ramping in r²SCAN+U, polymorph S24
share of U  E (eV)         gap (eV)
0           -111195.91146  0.0
0.1         -111193.52857  0.013
0.2         -111191.17211  0.036
0.4         -111186.53948  0.106
0.6         -111182.01195  0.257
0.8         -111177.5723   0.337
1           -111173.19921  0.377

The routes to the ground state at that U, polymorph S24. Each is named for its start, which the run is free to leave. The fillings tried have the nominal charge's count of electrons, or one within an electron of it. Where none of them beat the state that the search began with, an element's lowest filling is that state's
route                          E (eV)         gap (eV)  moments (μB)
lowest of all                  -111173.21559  0.339     Ho +3.97,+3.97,+3.96,+3.96 Re -0.01,-0.01,-0.00,-0.01,-0.01,+0.00
each element's lowest filling  -111173.21558  0.34      Ho +3.97,+3.97,+3.96,+3.96 Re -0.01,-0.01,-0.00,-0.01,-0.01,+0.00
Our code's search              -111173.21558  0.339     Ho +3.97,+3.97,+3.96,+3.96 Re -0.01,-0.01,-0.00,-0.01,-0.01,+0.00
U-ramping                      -111173.19921  0.377     Ho +3.96,+3.97,-3.96,+3.96 Re -0.01,+0.00,-0.00,+0.00,-0.00,+0.00

Unlike fillings after relaxation of the cell and atoms in r²SCAN+U+D4, polymorph S24. The spin orders are calculated on filling 2
state      atoms  volume (Å³ an atom)  space group  E (eV)         gap (eV)  moments (μB)
filling 1  46     7.392                P1           -111176.11662  0.539     Ho +3.96,+3.96,+3.96,+3.96 Re -0.01,-0.01,-0.00,-0.01,-0.01,+0.00
filling 2  46     7.392                P1           -111176.11673  0.539     Ho +3.96,+3.96,+3.96,+3.96 Re -0.01,-0.01,-0.00,-0.01,-0.01,+0.00

The primitive cell to which the supercells and wavevectors below refer, and its spins, polymorph S24
a =   4.5679   0.0031  -0.0056  (Å; length 4.568)
b =  -2.2577   8.0898   0.0486  (Å; length 8.399)
c =  -0.2550  -2.5531   9.1859  (Å; length 9.538)
element  fractional position   moment (μB)
Ho       0.7065 0.7811 0.6147  +3.96
Ho       0.0603 0.4222 0.7776  +3.96
Ho       0.6981 0.7789 0.1321  +3.96
Ho       0.9984 0.4400 0.3059  +3.96


The order that is called the lowest from here on, polymorph S24
uududdud in 200/010/001


Our DFT code, HSE06, polymorph S24, the lowest order, run in supercell 200/010/001
Crystal: 92 atoms, lattice volume = 680.072 Å³
Magnetization: 0.0000 μB (210.0000 up, 210.0000 down)
Absolute magnetization: 32.4673 μB (∫|ρ↑−ρ↓|, with the PAW one-centre terms)
E sigma→0 (E₀):  -222151.617214 eV

Our DFT code, HSE06, polymorph S24, a rival (uudddduu in 200/010/001), run in supercell 200/010/001
Crystal: 92 atoms, lattice volume = 680.072 Å³
Magnetization: 0.0000 μB (210.0000 up, 210.0000 down)
Absolute magnetization: 32.4125 μB (∫|ρ↑−ρ↓|, with the PAW one-centre terms)
E sigma→0 (E₀):  -222151.616735 eV

That rival above the lowest order, polymorph S24. It is the closest among the orders that fit one supercell with the lowest, kept their moments before the hybrid and differ from it in the fitted pairs' alignments. The hybrid's difference is rounded to a hundredth of a meV
functional  meV a primitive cell
r²SCAN+U    0.171
HSE06       0.240
other orders that lie below that rival in r²SCAN+U and weren't run in HSE06: 1, the nearest within 0.147 meV of the lowest

No Monte Carlo for polymorph S24, as the fit doesn't determine the couplings: it misses an order that is left out by over two fifths of the rms energy
range of the orders' energies, a spin, over k_B (K): 1.92

The lowest order after its own relaxation in r²SCAN+U+D4, polymorph S24. A supercell has its own k-mesh, so this energy doesn't compare with the primitive cell's
state         atoms  volume (Å³ an atom)  space group  E (eV)         gap (eV)  moments (μB)
lowest order  92     7.398                P1           -222352.18419  0.475     Ho +3.96,+3.96,-3.96,+3.96,-3.96,-3.96,+3.96,-3.96 Re |m| 0.00 to 0.01



Our DFT code, the lowest of the runs with spin–orbit coupling, polymorph S24. Fully relativistic potentials give this energy a zero of its own.
  R²SCAN+U gives a shell that isn't half full too little orbital moment, in an f shell by several times, so its orbital and total
  moments here are unreliable
Magnetization: |M| = 0.0000 μB,  M = (-0.0000, -0.0000, +0.0000) μB
E sigma→0 (E₀):  -221883.481021 eV
--- Hubbard shell moments (per corrected site; Tr N in electrons; μ in μ_B) ---
  shell 0 (Ho): Tr N=10.0064  μ_S=(+0.0000, +3.8891, +0.0001)  μ_L=(+0.0000, +1.0625, +0.0017)  μ=(+0.0001, +4.9515, +0.0018)
  shell 1 (Ho): Tr N=10.0095  μ_S=(+0.0001, +3.8863, -0.0000)  μ_L=(+0.0015, +1.0638, +0.0006)  μ=(+0.0016, +4.9501, +0.0006)
  shell 2 (Ho): Tr N=10.0064  μ_S=(+0.0003, -3.8885, +0.0000)  μ_L=(+0.0034, -1.0638, +0.0008)  μ=(+0.0037, -4.9522, +0.0008)
  shell 3 (Ho): Tr N=10.0072  μ_S=(+0.0001, +3.8886, -0.0002)  μ_L=(+0.0016, +1.0641, -0.0021)  μ=(+0.0017, +4.9527, -0.0022)
  shell 4 (Re): Tr N=6.2641  μ_S=(-0.0002, -0.0276, -0.0000)  μ_L=(-0.0014, -0.0004, +0.0001)  μ=(-0.0017, -0.0280, +0.0001)
  (the other shells' lines are left out)

Our DFT code, high-frequency dielectric tensor by linear response in HSE06, polymorph S24, and the hybrid's share of exact exchange
 11.163    0.459   -0.173
  0.460    8.718    0.436
 -0.176    0.436    7.799
3 / trace = 3 / 27.679 = 0.108
Our DFT code warned that the k-mesh looks too coarse for this response.

On the structure relaxed in r2SCAN+EpsX+D4, polymorph S24 (92 atoms, P1, 7.312 Å³ an atom). The gaps are between the points of a coarse k-mesh, and so are upper limits
method and order                E (eV)         gap (eV)  net moment (μB)  moments (μB)
r2SCAN+EpsX+D4, lowest order    -222364.46293  0.498     0.0              Ho +3.95,+3.94,-3.94,+3.94,-3.95,-3.94,+3.94,-3.94 Re |m| 0.00 to 0.02
r2SCAN+EpsX+D4, parallel spins  -222364.45527  0.345     32.0             Ho +3.95,+3.94,+3.94,+3.94,+3.95,+3.94,+3.94,+3.94 Re |m| 0.00 to 0.01
HSE06+D4, lowest order          -222165.12536  0.338     0.0              Ho +3.96,+3.96,-3.95,+3.96,-3.96,-3.96,+3.95,-3.96 Re |m| 0.00 to 0.01

The lowest order's own cell after that relaxation, and its moments over 0.3 μB, polymorph S24
a =   2.2592  -8.0508  -0.0122  (Å; length 8.362)
b =  -9.1198   0.0001  -0.0098  (Å; length 9.120)
c =   0.2317   2.5755  -9.1574  (Å; length 9.515)
element  fractional position   moment (μB)
Ho       0.2174 0.1441 0.3838  +3.95
Ho       0.5794 0.4717 0.2250  +3.94
Ho       0.2179 0.1506 0.8690  -3.94
Ho       0.5637 0.4974 0.6981  +3.94
Ho       0.2174 0.6441 0.3838  -3.95
Ho       0.5794 0.9717 0.2250  -3.94
Ho       0.2179 0.6506 0.8690  +3.94
Ho       0.5637 0.9974 0.6981  -3.94

Starting structure, polymorph S4, from a relaxation in r²SCAN+rVV10 that was later run again
atoms  volume (Å³ an atom)
46     7.446

Our DFT code, linear response in r²SCAN+U, polymorph S4, in a first state, with U in = Ho 4.0 eV, Re 4.0 eV, cell repeated 2×1×1
Crystal: 92 atoms, lattice volume = 685.010 Å³
Ho (atom 36 and its equivalents): n₀ = 10.0019, χ₀ = -0.0198 eV⁻¹, χ = -0.0196 eV⁻¹, U = 0.548 eV
Ho (atom 37 and its equivalents): n₀ = 10.0047, χ₀ = -0.0205 eV⁻¹, χ = -0.0202 eV⁻¹, U = 0.682 eV
Ho (atom 38 and its equivalents): n₀ = 9.9986, χ₀ = -0.0191 eV⁻¹, χ = -0.0188 eV⁻¹, U = 0.659 eV
Ho (atom 39 and its equivalents): n₀ = 9.9993, χ₀ = -0.0186 eV⁻¹, χ = -0.0184 eV⁻¹, U = 0.570 eV
Re (atom 40 and its equivalents): n₀ = 6.1599, χ₀ = -0.4789 eV⁻¹, χ = -0.1916 eV⁻¹, U = 3.128 eV
Re (atom 41 and its equivalents): n₀ = 6.3009, χ₀ = -0.4798 eV⁻¹, χ = -0.1824 eV⁻¹, U = 3.389 eV
Re (atom 42 and its equivalents): n₀ = 6.3158, χ₀ = -0.4807 eV⁻¹, χ = -0.1819 eV⁻¹, U = 3.413 eV
Re (atom 43 and its equivalents): n₀ = 6.2617, χ₀ = -0.4589 eV⁻¹, χ = -0.1797 eV⁻¹, U = 3.383 eV
(the other sites' lines are left out, though they count in each element's mean)

Mean energy of the shell's filled levels (eV), polymorph S4, and the U at which r²SCAN+U meets HSE06: U in + (HSE06 − at U in) / (at U in + 1 − at U in)
element  measured from                      HSE06   at U in  at U in + 1  U (eV)
Ho       the mean of the filled H s levels  -1.829  -2.247   -2.813       3.26

Our DFT code, linear response in r²SCAN+U, polymorph S4, in the lowest state of the search below, with U in = Ho 3.26 eV, Re 3.29 eV, cell repeated 2×1×1
Crystal: 92 atoms, lattice volume = 685.010 Å³
Ho (atom 36 and its equivalents): n₀ = 10.0099, χ₀ = -0.0274 eV⁻¹, χ = -0.0266 eV⁻¹, U = 1.027 eV
Ho (atom 37 and its equivalents): n₀ = 10.0123, χ₀ = -0.0274 eV⁻¹, χ = -0.0265 eV⁻¹, U = 1.136 eV
Ho (atom 38 and its equivalents): n₀ = 10.0062, χ₀ = -0.0268 eV⁻¹, χ = -0.0260 eV⁻¹, U = 1.119 eV
Ho (atom 39 and its equivalents): n₀ = 10.0062, χ₀ = -0.0250 eV⁻¹, χ = -0.0244 eV⁻¹, U = 0.895 eV
Re (atom 40 and its equivalents): n₀ = 6.1504, χ₀ = -0.4847 eV⁻¹, χ = -0.1924 eV⁻¹, U = 3.132 eV
Re (atom 41 and its equivalents): n₀ = 6.2928, χ₀ = -0.4922 eV⁻¹, χ = -0.1840 eV⁻¹, U = 3.396 eV
Re (atom 42 and its equivalents): n₀ = 6.3099, χ₀ = -0.5022 eV⁻¹, χ = -0.1846 eV⁻¹, U = 3.421 eV
Re (atom 43 and its equivalents): n₀ = 6.2576, χ₀ = -0.4731 eV⁻¹, χ = -0.1815 eV⁻¹, U = 3.391 eV
(the other sites' lines are left out, though they count in each element's mean)

Mean energy of the shell's filled levels (eV), polymorph S4, and the U at which r²SCAN+U meets HSE06: U in + (HSE06 − at U in) / (at U in + 1 − at U in)
element  measured from                      HSE06   at U in  at U in + 1  U (eV)
Ho       the mean of the filled H s levels  -1.829  -1.763   -2.346       3.37

U by element, polymorph S4. The U used comes from the state before the last search, as the mean over that element's sites, and the last column is how far it moves when recalculated in that search's lowest state
element  U used (eV)  from              change (eV)
Ho       3.26         matched to HSE06  0.11
Re       3.29         linear response   0.01

Occupation-matrix control in r²SCAN+U, polymorph S4, Ho with 10 electrons: 48 of 48 starts converged, and the lowest 19 end within 1 meV an ion of each other.
  
above lowest (eV an ion)  gap (eV)  moments (μB)
0.0000                    1.52      Ho |m| 3.95 to 3.97 Re |m| 0.00 to 0.01

Occupation-matrix control in r²SCAN+U, polymorph S4, Re with 2 electrons on three of the cell's six Re ions, over which the whole cell's energy is shared, while the others start as they last ended: 12 of 12 starts converged, and the lowest 12 end within 1 meV an ion of each other
above lowest (eV an ion)  gap (eV)  moments (μB)
0.0000                    1.51      Ho |m| 3.95 to 3.97 Re |m| 0.00 to 0.01

Occupation-matrix control in r²SCAN+U, polymorph S4, Re with 4 electrons on three of the cell's six Re ions, over which the whole cell's energy is shared, while the others start as they last ended: 9 of 9 starts converged, and the lowest 9 end within 1 meV an ion of each other
above lowest (eV an ion)  gap (eV)  moments (μB)
0.0000                    1.51      Ho |m| 3.95 to 3.97 Re |m| 0.00 to 0.01

U-ramping in r²SCAN+U, polymorph S4
share of U  E (eV)         gap (eV)
0           -111195.69753  0.285
0.1         -111193.45146  0.356
0.2         -111191.22764  0.431
0.4         -111186.84194  0.62
0.6         -111182.53066  0.903
0.8         -111178.28085  1.183
1           -111174.08522  1.503

The routes to the ground state at that U, polymorph S4. Each is named for its start, which the run is free to leave. The fillings tried have the nominal charge's count of electrons, or one within an electron of it. Where none of them beat the state that the search began with, an element's lowest filling is that state's
route                          E (eV)         gap (eV)  moments (μB)
lowest of all                  -111174.09858  1.524     Ho +3.96,+3.95,+3.97,+3.97 Re -0.00,-0.00,-0.00,-0.01,-0.00,-0.00
each element's lowest filling  -111174.09858  1.524     Ho +3.96,+3.95,+3.97,+3.97 Re -0.00,-0.00,-0.00,-0.01,-0.00,-0.00
Our code's search              -111174.09795  1.521     Ho +3.96,-3.95,+3.96,-3.97 Re -0.00,-0.00,-0.00,+0.00,-0.00,-0.00
U-ramping                      -111174.08522  1.503     Ho +3.96,+3.95,+3.96,+3.96 Re -0.00,-0.00,-0.00,-0.01,-0.00,-0.00

Unlike fillings after relaxation of the cell and atoms in r²SCAN+U+D4, polymorph S4. The spin orders are calculated on filling 2
state      atoms  volume (Å³ an atom)  space group  E (eV)         gap (eV)  moments (μB)
filling 1  46     7.564                P1           -111177.00635  1.683     Ho +3.96,+3.95,+3.97,+3.96 Re -0.00,-0.00,-0.00,-0.01,-0.00,-0.00
filling 2  46     7.564                P1           -111177.00689  1.681     Ho +3.96,+3.95,+3.97,+3.96 Re -0.00,-0.00,-0.00,-0.01,-0.00,-0.00

The primitive cell to which the supercells and wavevectors below refer, and its spins, polymorph S4
a =   4.7361  -0.0068   0.0312  (Å; length 4.736)
b =   2.1456   8.2036  -0.0336  (Å; length 8.480)
c =   0.2743   2.4810   8.9394  (Å; length 9.281)
element  fractional position   moment (μB)
Ho       0.7565 0.7954 0.9755  +3.96
Ho       0.3787 0.4458 0.7766  +3.95
Ho       0.7570 0.7852 0.4720  +3.97
Ho       0.4035 0.4231 0.3196  +3.96

Collinear spin orders in r²SCAN+U, polymorph S4: the lowest 14 of 32, each against parallel spins in its own supercell (rows of the matrix on the primitive cell)
supercell    spins     above parallel (meV a primitive cell)  gap (eV)
100/020/001  ududdudu  -0.093                                 1.64
100/011/002  ududdudu  -0.072                                 1.64
100/010/001  udud      -0.056                                 1.65
100/020/001  uududdud  -0.024                                 1.64
100/020/001  uuuudddd  -0.016                                 1.64
100/020/001  uduududd  0.033                                  1.64
100/010/002  uuuuuduu  0.040                                  1.66
100/010/001  uduu      0.083                                  1.65
100/010/001  uudu      0.086                                  1.65
100/011/002  uuuddddu  0.110                                  1.64
100/010/002  uudddduu  0.155                                  1.66
200/010/001  uuuudddd  0.157                                  1.66
100/011/002  uuuudddd  0.189                                  1.64
101/011/002  uudddduu  0.202                                  1.65

The order that is called the lowest from here on, polymorph S4
udud in 100/010/001
It lies 0.037 meV a primitive cell above ududdudu in 100/020/001, and is taken because a near-tie goes to the earlier supercell in a fixed list, and to parallel spins.

